# More states and competing phases in DFT: Sr2SnB12O21

DFT here is VASP in r²SCAN+rVV10.

F2, as DFT relaxed it:
P1; a 6.517, b 6.597, c 9.524, α 87.9, β 89.8, γ 60.5
Sr 0.040 0.525 0.494
Sr 0.477 0.089 0.159
Sn 0.510 0.654 0.805
B 0.129 0.780 0.170
B 0.942 0.760 0.843
B 0.870 0.159 0.819
B 0.955 0.217 0.175
B 0.154 0.011 0.447
B 0.715 0.189 0.484
B 0.507 0.971 0.540
B 0.111 0.397 0.856
B 0.571 0.552 0.190
B 0.488 0.626 0.451
B 0.898 0.599 0.100
B 0.513 0.107 0.784
O 0.647 0.235 0.765
O 0.393 0.104 0.659
O 0.595 0.637 0.322
O 0.083 0.575 0.746
O 0.337 0.210 0.894
O 0.723 0.287 0.181
O 0.690 0.865 0.827
O 0.917 0.783 0.175
O 0.037 0.372 0.174
O 0.582 0.714 0.563
O 0.513 0.396 0.483
O 0.221 0.783 0.451
O 0.336 0.580 0.164
O 0.653 0.659 0.082
O 0.016 0.583 0.966
O 0.718 0.981 0.494
O 0.320 0.080 0.425
O 0.920 0.337 0.831
O 0.133 0.988 0.173
O 0.928 0.190 0.469
O 0.014 0.933 0.860
Sr has 7 or 8 O at 2.47–2.91 Å; Sn has 4 O at 2.23–2.50 Å; B has 3 or 4 O at 1.34–1.53 Å.

The relaxation of F2 on the coarser k-mesh, printed by the script:
step   energy/eV  volume/Å³  force/(eV/Å)  pressure/GPa  cycles
   1  -368.66284    355.885        0.1926         0.899      11
   2  -368.63689    349.733        0.2078         2.187      14
   3  -368.67617    356.082        0.0335        -0.093      15

VASP's OSZICAR for F2, on the final 4×4×3 k-mesh:
       N       E                     dE             d eps       ncg     rms          rms(c)
DAV:   1    -0.368806746771E+03   -0.36881E+03   -0.93022E+00 12968   0.186E+01    0.168E+01
DAV:   2    -0.368693918583E+03    0.11283E+00   -0.68209E-01 12880   0.560E+00    0.105E+01
DAV:   3    -0.368694535309E+03   -0.61673E-03   -0.46458E-01 13272   0.639E+00    0.230E+00
DAV:   4    -0.368678413624E+03    0.16122E-01   -0.95644E-02 13440   0.204E+00    0.979E-01
DAV:   5    -0.368678927217E+03   -0.51359E-03   -0.10224E-02 13528   0.833E-01    0.480E-01
DAV:   6    -0.368678702590E+03    0.22463E-03   -0.18723E-03 13960   0.444E-01    0.297E-01
DAV:   7    -0.368678618317E+03    0.84273E-04   -0.37434E-04 13000   0.201E-01    0.405E-02
DAV:   8    -0.368678586701E+03    0.31615E-04   -0.13464E-04 11976   0.111E-01    0.183E-02
DAV:   9    -0.368678565278E+03    0.21423E-04   -0.15416E-05  6936   0.868E-02    0.136E-02
DAV:  10    -0.368678562744E+03    0.25343E-05   -0.94352E-06  5928   0.543E-02
   1 F= -.36867856E+03 E0= -.36867856E+03  d E =-.708530E-40

F3, as DFT relaxed it:
P1; a 6.541, b 6.555, c 9.435, α 91.9, β 90.7, γ 119.1
Sr 0.386 0.384 0.173
Sr 0.996 0.317 0.523
Sn 0.485 0.900 0.824
B 0.885 0.982 0.209
B 0.045 0.336 0.888
B 0.000 0.972 0.783
B 0.058 0.717 0.170
B 0.875 0.711 0.493
B 0.332 0.961 0.479
B 0.467 0.405 0.531
B 0.827 0.539 0.820
B 0.490 0.906 0.206
B 0.550 0.802 0.471
B 0.817 0.281 0.136
B 0.387 0.321 0.796
O 0.415 0.556 0.440
O 0.386 0.431 0.669
O 0.490 0.933 0.366
O 0.033 0.537 0.827
O 0.617 0.342 0.833
O 0.564 0.125 0.144
O 0.288 0.392 0.910
O 0.944 0.210 0.250
O 0.850 0.516 0.165
O 0.927 0.135 0.772
O 0.478 0.914 0.589
O 0.801 0.874 0.482
O 0.659 0.820 0.181
O 0.263 0.716 0.157
O 0.910 0.246 0.008
O 0.325 0.169 0.471
O 0.721 0.484 0.525
O 0.829 0.747 0.798
O 0.066 0.933 0.190
O 0.098 0.754 0.473
O 0.234 0.047 0.780
Sr has 8 O at 2.49–2.80 Å; Sn has 4 O at 2.22–2.59 Å; B has 3 or 4 O at 1.35–1.57 Å.

The relaxation of F3 on the coarser k-mesh, printed by the script:
step   energy/eV  volume/Å³  force/(eV/Å)  pressure/GPa  cycles
   1  -368.60148    352.121        0.1872         0.943      10
   2  -368.61429    352.505         0.048         -0.01      14
   3   -368.6147    352.959         0.035        -0.099      14

VASP's OSZICAR for F3, on the final 4×4×3 k-mesh:
       N       E                     dE             d eps       ncg     rms          rms(c)
DAV:   1    -0.368757538149E+03   -0.36876E+03   -0.92236E+00 13112   0.201E+01    0.179E+01
DAV:   2    -0.368635634493E+03    0.12190E+00   -0.72941E-01 13016   0.630E+00    0.109E+01
DAV:   3    -0.368625916148E+03    0.97183E-02   -0.40749E-01 13416   0.784E+00    0.183E+00
DAV:   4    -0.368615319651E+03    0.10596E-01   -0.89506E-02 13408   0.192E+00    0.881E-01
DAV:   5    -0.368615131127E+03    0.18852E-03   -0.13054E-02 13664   0.102E+00    0.518E-01
DAV:   6    -0.368614929882E+03    0.20124E-03   -0.19765E-03 14040   0.453E-01    0.230E-01
DAV:   7    -0.368614840286E+03    0.89596E-04   -0.47600E-04 13152   0.248E-01    0.584E-02
DAV:   8    -0.368614804361E+03    0.35925E-04   -0.21857E-04 13248   0.127E-01    0.308E-02
DAV:   9    -0.368614788153E+03    0.16208E-04   -0.24174E-05  7264   0.108E-01    0.137E-02
DAV:  10    -0.368614786531E+03    0.16217E-05   -0.16446E-05  6608   0.568E-02
   1 F= -.36861479E+03 E0= -.36861479E+03  d E =-.712738E-27

S8, as DFT relaxed it:
P1; a 6.556, b 6.586, c 9.624, α 85.2, β 88.5, γ 60.2
Sr 0.548 0.970 0.507
Sr 0.579 0.493 0.169
Sn 0.106 0.447 0.858
B 0.908 0.842 0.179
B 0.664 0.109 0.844
B 0.108 0.961 0.831
B 0.177 0.014 0.190
B 0.058 0.861 0.480
B 0.880 0.299 0.479
B 0.470 0.556 0.532
B 0.522 0.886 0.865
B 0.131 0.403 0.201
B 0.169 0.456 0.460
B 0.499 0.078 0.107
B 0.472 0.573 0.791
O 0.983 0.704 0.464
O 0.566 0.580 0.659
O 0.369 0.406 0.547
O 0.644 0.951 0.755
O 0.569 0.651 0.897
O 0.026 0.240 0.210
O 0.476 0.350 0.834
O 0.701 0.051 0.188
O 0.412 0.931 0.175
O 0.200 0.740 0.790
O 0.671 0.490 0.430
O 0.259 0.391 0.321
O 0.920 0.633 0.165
O 0.305 0.325 0.086
O 0.600 0.986 0.973
O 0.878 0.087 0.492
O 0.287 0.800 0.475
O 0.260 0.046 0.848
O 0.119 0.842 0.181
O 0.078 0.299 0.515
O 0.881 0.104 0.860
Sr has 8 or 9 O at 2.46–2.94 Å; Sn has 4 O at 2.19–2.44 Å; B has 3 or 4 O at 1.35–1.59 Å.

The relaxation of S8 on the coarser k-mesh, printed by the script:
step   energy/eV  volume/Å³  force/(eV/Å)  pressure/GPa  cycles
   1  -368.50046     360.42        0.2175         0.902      10
   2   -368.4834    354.592        0.1828          1.85      13
   3  -368.51689    360.277        0.0334        -0.323       9
   4  -368.51596    358.659        0.0691         0.102      15
   5  -368.51782    359.298        0.0231         0.047      13

VASP's OSZICAR for S8, on the final 4×4×3 k-mesh:
       N       E                     dE             d eps       ncg     rms          rms(c)
DAV:   1    -0.368656303611E+03   -0.36866E+03   -0.93603E+00 13184   0.211E+01    0.176E+01
DAV:   2    -0.368542758948E+03    0.11354E+00   -0.82087E-01 12960   0.636E+00    0.107E+01
DAV:   3    -0.368529266934E+03    0.13492E-01   -0.42161E-01 13472   0.795E+00    0.179E+00
DAV:   4    -0.368518774022E+03    0.10493E-01   -0.88189E-02 13496   0.202E+00    0.811E-01
DAV:   5    -0.368518075915E+03    0.69811E-03   -0.14309E-02 13880   0.125E+00    0.497E-01
DAV:   6    -0.368517882698E+03    0.19322E-03   -0.23774E-03 14056   0.550E-01    0.274E-01
DAV:   7    -0.368517724377E+03    0.15832E-03   -0.48319E-04 13248   0.248E-01    0.608E-02
DAV:   8    -0.368517637781E+03    0.86596E-04   -0.23274E-04 13032   0.158E-01    0.265E-02
DAV:   9    -0.368517610812E+03    0.26969E-04   -0.60957E-05  9888   0.157E-01    0.193E-02
DAV:  10    -0.368517610550E+03    0.26133E-06   -0.32740E-05  7976   0.648E-02
   1 F= -.36851761E+03 E0= -.36851761E+03  d E =-.117612E-11

S9, as DFT relaxed it:
P1; a 6.499, b 6.611, c 9.591, α 83.6, β 89.2, γ 60.6
Sr 0.308 0.077 0.485
Sr 0.898 0.506 0.834
Sn 0.363 0.643 0.149
B 0.919 0.112 0.215
B 0.370 0.944 0.887
B 0.019 0.995 0.787
B 0.663 0.938 0.175
B 0.712 0.187 0.516
B 0.975 0.747 0.525
B 0.426 0.586 0.537
B 0.581 0.169 0.836
B 0.877 0.496 0.199
B 0.826 0.497 0.460
B 0.231 0.171 0.124
B 0.356 0.607 0.800
O 0.572 0.646 0.441
O 0.474 0.620 0.676
O 0.960 0.485 0.337
O 0.581 0.962 0.854
O 0.382 0.375 0.845
O 0.057 0.418 0.097
O 0.448 0.687 0.910
O 0.151 0.050 0.241
O 0.457 0.140 0.174
O 0.187 0.065 0.767
O 0.952 0.553 0.568
O 0.880 0.249 0.511
O 0.758 0.343 0.195
O 0.673 0.732 0.150
O 0.247 0.042 0.009
O 0.176 0.751 0.495
O 0.479 0.342 0.525
O 0.794 0.167 0.811
O 0.872 0.935 0.201
O 0.760 0.959 0.514
O 0.087 0.766 0.790
Sr has 8 or 9 O at 2.46–2.88 Å; Sn has 5 O at 2.35–2.60 Å; B has 3 or 4 O at 1.34–1.55 Å.

The relaxation of S9 on the coarser k-mesh, printed by the script:
step   energy/eV  volume/Å³  force/(eV/Å)  pressure/GPa  cycles
   1   -368.5969    357.689        0.1699         0.831      11
   2  -368.57382    351.342        0.1929         2.103      13
   3  -368.61227    357.272        0.0479        -0.074      10
   4  -368.61151    356.688         0.057         -0.03      16
   5  -368.61281    356.456        0.0187         0.019      23

VASP's OSZICAR for S9, on the final 4×4×3 k-mesh:
       N       E                     dE             d eps       ncg     rms          rms(c)
DAV:   1    -0.368757039567E+03   -0.36876E+03   -0.92745E+00 13136   0.203E+01    0.171E+01
DAV:   2    -0.368638947263E+03    0.11809E+00   -0.82618E-01 13048   0.626E+00    0.106E+01
DAV:   3    -0.368626577642E+03    0.12370E-01   -0.44979E-01 13536   0.791E+00    0.205E+00
DAV:   4    -0.368614162703E+03    0.12415E-01   -0.99248E-02 13464   0.210E+00    0.839E-01
DAV:   5    -0.368613450519E+03    0.71218E-03   -0.16638E-02 13808   0.123E+00    0.603E-01
DAV:   6    -0.368613239302E+03    0.21122E-03   -0.25688E-03 14000   0.535E-01    0.251E-01
DAV:   7    -0.368613063383E+03    0.17592E-03   -0.55905E-04 13432   0.285E-01    0.500E-02
DAV:   8    -0.368612986661E+03    0.76722E-04   -0.26074E-04 13136   0.158E-01    0.338E-02
DAV:   9    -0.368612958351E+03    0.28310E-04   -0.64576E-05 10333   0.140E-01    0.157E-02
DAV:  10    -0.368612954254E+03    0.40970E-05   -0.15197E-05  6912   0.586E-02
   1 F= -.36861295E+03 E0= -.36861295E+03  d E =-.258222E-15

S15, as DFT relaxed it:
P1; a 6.546, b 6.563, c 9.480, α 85.6, β 87.6, γ 60.8
Sr 0.464 0.573 0.220
Sr 0.938 0.482 0.860
Sn 0.486 0.046 0.544
B 0.058 0.877 0.866
B 0.788 0.919 0.199
B 0.052 0.092 0.204
B 0.383 0.960 0.892
B 0.940 0.167 0.581
B 0.119 0.735 0.544
B 0.911 0.526 0.478
B 0.373 0.168 0.134
B 0.466 0.573 0.827
B 0.558 0.511 0.563
B 0.601 0.124 0.876
B 0.993 0.483 0.215
O 0.669 0.587 0.451
O 0.059 0.456 0.358
O 0.552 0.615 0.690
O 0.588 0.130 0.202
O 0.199 0.415 0.123
O 0.443 0.088 0.990
O 0.794 0.716 0.175
O 0.212 0.654 0.829
O 0.465 0.070 0.769
O 0.892 0.321 0.186
O 0.331 0.548 0.517
O 0.707 0.239 0.577
O 0.605 0.332 0.878
O 0.511 0.714 0.925
O 0.834 0.920 0.884
O 0.914 0.729 0.542
O 0.014 0.328 0.593
O 0.286 0.018 0.203
O 0.131 0.038 0.885
O 0.114 0.941 0.571
O 0.001 0.911 0.223
Sr has 8 or 9 O at 2.49–2.96 Å; Sn has 3 O at 2.15–2.55 Å; B has 3 or 4 O at 1.35–1.56 Å.

The relaxation of S15 on the coarser k-mesh, printed by the script:
step   energy/eV  volume/Å³  force/(eV/Å)  pressure/GPa  cycles
   1  -368.50272    354.027        0.2329         0.906      10
   2  -368.48197    348.431        0.2428         1.982      13
   3  -368.51623    354.465        0.0455        -0.086      11
   4  -368.51666    354.436        0.0157        -0.151      12

VASP's OSZICAR for S15, on the final 4×4×3 k-mesh:
       N       E                     dE             d eps       ncg     rms          rms(c)
DAV:   1    -0.368662434012E+03   -0.36866E+03   -0.93763E+00 13112   0.192E+01    0.164E+01
DAV:   2    -0.368533661074E+03    0.12877E+00   -0.66602E-01 13056   0.589E+00    0.999E+00
DAV:   3    -0.368528289302E+03    0.53718E-02   -0.41070E-01 13328   0.721E+00    0.167E+00
DAV:   4    -0.368516664806E+03    0.11624E-01   -0.83393E-02 13416   0.185E+00    0.835E-01
DAV:   5    -0.368517007257E+03   -0.34245E-03   -0.10053E-02 13608   0.791E-01    0.388E-01
DAV:   6    -0.368516804665E+03    0.20259E-03   -0.15403E-03 14000   0.418E-01    0.234E-01
DAV:   7    -0.368516760579E+03    0.44086E-04   -0.38334E-04 13080   0.188E-01    0.511E-02
DAV:   8    -0.368516735916E+03    0.24663E-04   -0.14757E-04 12776   0.117E-01    0.191E-02
DAV:   9    -0.368516725593E+03    0.10323E-04   -0.16146E-05  6960   0.699E-02
   1 F= -.36851673E+03 E0= -.36851673E+03  d E =-.705680E-19

SrSnB8O14, as DFT relaxed it:
Pmn21; a 10.751, b 8.856, c 4.228, α 90.0, β 90.0, γ 90.0
Sr 2a 0.000 0.854 0.629
Sn 2a 0.500 0.652 0.219
B 4b 0.377 0.914 0.662
B 4b 0.121 0.588 0.163
B 4b 0.248 0.662 0.637
B 4b 0.251 0.840 0.133
O 4b 0.222 0.685 0.991
O 4b 0.279 0.817 0.493
O 4b 0.363 0.892 0.998
O 4b 0.136 0.616 0.495
O 4b 0.357 0.570 0.583
O 4b 0.140 0.928 0.088
O 2a 0.500 0.863 0.554
O 2a 0.000 0.634 0.053
Sr has 9 O at 2.54–2.81 Å; Sn has 3 O at 2.29–2.35 Å; B has 4 O at 1.41–1.57 Å.

The relaxation of SrSnB8O14 on the coarser k-mesh, printed by the script:
step   energy/eV  volume/Å³  force/(eV/Å)  pressure/GPa  cycles
   1   -492.8124    399.531        0.1345         1.743      14
   2  -492.83565    402.603        0.0142        -0.057      11

VASP's OSZICAR for SrSnB8O14, on the final 6×3×2 k-mesh:
       N       E                     dE             d eps       ncg     rms          rms(c)
DAV:   1    -0.492861864995E+03   -0.49286E+03   -0.11591E+01 10968   0.225E+01    0.165E+01
DAV:   2    -0.492838623246E+03    0.23242E-01   -0.82921E-01 11408   0.598E+00    0.120E+01
DAV:   3    -0.492889504514E+03   -0.50881E-01   -0.70231E-01 11272   0.592E+00    0.997E+00
DAV:   4    -0.492834426693E+03    0.55078E-01   -0.21008E-01 10856   0.278E+00    0.749E-01
DAV:   5    -0.492836128035E+03   -0.17013E-02   -0.40608E-02 11728   0.120E+00    0.295E-01
DAV:   6    -0.492836144896E+03   -0.16861E-04   -0.22922E-03 11624   0.384E-01    0.601E-01
DAV:   7    -0.492836054924E+03    0.89973E-04   -0.73287E-04 10432   0.332E-01    0.375E-01
DAV:   8    -0.492836009097E+03    0.45826E-04   -0.28350E-04  9352   0.868E-02    0.104E-01
DAV:   9    -0.492835937997E+03    0.71101E-04   -0.42762E-05  6592   0.754E-02    0.262E-02
DAV:  10    -0.492835933441E+03    0.45557E-05   -0.13967E-05  5320   0.601E-02
   1 F= -.49283593E+03 E0= -.49283593E+03  d E =-.170804E-22

Sn2B2O5, as DFT relaxed it:
P1; a 6.804, b 7.070, c 7.760, α 76.4, β 77.0, γ 73.9
Sn 0.684 0.949 0.013
Sn 0.251 0.890 0.873
Sn 0.437 0.425 0.188
Sn 0.874 0.487 0.336
Sn 0.691 0.007 0.520
Sn 0.357 0.416 0.665
B 0.221 0.097 0.494
B 0.210 0.097 0.171
B 0.888 0.291 0.010
B 0.727 0.585 0.805
B 0.876 0.250 0.706
B 0.181 0.792 0.411
O 0.353 0.115 0.614
O 0.731 0.120 0.741
O 0.703 0.212 0.091
O 0.608 0.777 0.778
O 0.812 0.510 0.958
O 0.997 0.205 0.849
O 0.212 0.887 0.536
O 0.358 0.075 0.004
O 0.011 0.230 0.529
O 0.309 0.152 0.302
O 0.157 0.902 0.243
O 0.185 0.593 0.453
O 0.024 0.259 0.142
O 0.593 0.361 0.416
O 0.759 0.464 0.680
Sn has 3 or 4 O at 2.12–2.59 Å; B has 3 or 4 O at 1.36–1.51 Å.

The relaxation of Sn2B2O5 on the coarser k-mesh, printed by the script:
step   energy/eV  volume/Å³  force/(eV/Å)  pressure/GPa  cycles
   1  -332.02138    352.914        0.1512        -1.182      12
   2  -332.06425    345.897        0.1481        -0.282      12
   3  -332.07663    342.204        0.0778         0.233      12
   4  -332.07557    343.197        0.1139        -0.089      13
   5  -332.08003    343.443        0.0399        -0.078      15

VASP's OSZICAR for Sn2B2O5, on the final 4×4×3 k-mesh:
       N       E                     dE             d eps       ncg     rms          rms(c)
DAV:   1    -0.332092957357E+03   -0.33209E+03   -0.63001E+00 12392   0.344E+01    0.262E+00
DAV:   2    -0.332062166735E+03    0.30791E-01   -0.78374E-01 13056   0.158E+01    0.128E+00
DAV:   3    -0.332084804868E+03   -0.22638E-01   -0.25275E-01 13312   0.511E+00    0.854E-01
DAV:   4    -0.332088750784E+03   -0.39459E-02   -0.25554E-02 12632   0.267E+00    0.727E-01
DAV:   5    -0.332091829130E+03   -0.30783E-02   -0.16417E-02 12112   0.140E+00    0.147E-01
DAV:   6    -0.332091455273E+03    0.37386E-03   -0.45036E-03 13288   0.121E+00    0.624E-02
DAV:   7    -0.332091272131E+03    0.18314E-03   -0.76304E-04 12440   0.387E-01    0.407E-02
DAV:   8    -0.332091281625E+03   -0.94942E-05   -0.46584E-05  8240   0.119E-01    0.238E-02
DAV:   9    -0.332090963072E+03    0.31855E-03   -0.19343E-04  8600   0.144E-01    0.555E-03
DAV:  10    -0.332090955669E+03    0.74026E-05   -0.98512E-06  5600   0.836E-02
   1 F= -.33209096E+03 E0= -.33209096E+03  d E =-.147034E-19

SnO2, as DFT relaxed it:
P42/mnm; a 4.747, b 4.747, c 3.201, α 90.0, β 90.0, γ 90.0
Sn 2a 0.500 0.500 0.500
O 4f 0.194 0.806 0.500
Sn has 6 O at 2.05–2.06 Å.

The relaxation of SnO2 on the coarser k-mesh, printed by the script:
step  energy/eV  volume/Å³  force/(eV/Å)  pressure/GPa  cycles
   1  -83.33598     72.544         0.046        -0.988       8
   2  -83.33777      72.13        0.0026         0.104       9

VASP's OSZICAR for SnO2, on the final 7×5×5 k-mesh:
       N       E                     dE             d eps       ncg     rms          rms(c)
DAV:   1    -0.833416128476E+02   -0.83342E+02   -0.18759E+00  4016   0.265E+01    0.229E+00
DAV:   2    -0.833385749105E+02    0.30379E-02   -0.94879E-02  3664   0.938E+00    0.171E+00
DAV:   3    -0.833402067489E+02   -0.16318E-02   -0.10045E-02  3616   0.102E+00    0.632E-01
DAV:   4    -0.833404469149E+02   -0.24017E-03   -0.78752E-04  3856   0.850E-01    0.641E-02
DAV:   5    -0.833404718792E+02   -0.24964E-04   -0.13515E-04  3952   0.106E-01    0.181E-02
DAV:   6    -0.833404690405E+02    0.28388E-05   -0.40047E-06  3312   0.112E-01    0.559E-03
DAV:   7    -0.833404681990E+02    0.84144E-06   -0.52537E-07  2208   0.148E-02
   1 F= -.83340468E+02 E0= -.83340468E+02  d E =-.139587E-38

Sn, as DFT relaxed it:
Fd-3m (origin choice 1); a 6.544, b 6.544, c 6.544, α 90.0, β 90.0, γ 90.0
Sn 8a 0.500 0.000 0.500
Sn has 4 neighbours at 2.83 Å.

The relaxation of Sn on the coarser k-mesh, printed by the script:
step  energy/eV  volume/Å³  force/(eV/Å)  pressure/GPa  cycles
   1  -48.57804     71.139             0        -0.653      14
   2  -48.58011     69.725             0         0.218      12
   3  -48.58028     70.062             0         0.001      14

VASP's OSZICAR for Sn, on the final 9×9×9 k-mesh:
       N       E                     dE             d eps       ncg     rms          rms(c)
DAV:   1    -0.485970211309E+02   -0.48597E+02   -0.60300E-01  2976   0.164E+01    0.584E-01
DAV:   2    -0.486042667015E+02   -0.72456E-02   -0.38818E-02  3168   0.290E+00    0.401E-01
DAV:   3    -0.486097991944E+02   -0.55325E-02   -0.14732E-02  2928   0.149E+00    0.181E-01
DAV:   4    -0.486102419748E+02   -0.44278E-03   -0.28128E-03  2960   0.611E-01    0.309E-02
DAV:   5    -0.486102638589E+02   -0.21884E-04   -0.28417E-04  3456   0.176E-01    0.381E-02
DAV:   6    -0.486102612243E+02    0.26347E-05   -0.11529E-06  2976   0.160E-02    0.360E-02
DAV:   7    -0.486102214451E+02    0.39779E-04   -0.11955E-05  2944   0.109E-01    0.552E-03
DAV:   8    -0.486102307723E+02   -0.93271E-05   -0.28092E-06  3120   0.653E-02    0.463E-03
DAV:   9    -0.486102284983E+02    0.22740E-05   -0.89967E-08  2064   0.985E-03    0.262E-03
DAV:  10    -0.486102291513E+02   -0.65309E-06   -0.61872E-08  1952   0.870E-03    0.159E-03
DAV:  11    -0.486102281205E+02    0.10309E-05   -0.21616E-08  1872   0.567E-03    0.164E-04
DAV:  12    -0.486102280431E+02    0.77403E-07   -0.12753E-08  1824   0.137E-03
   1 F= -.48610228E+02 E0= -.48609965E+02  d E =-.526826E-03
